# Charges and bonding: YMnCNO3, polymorph S3

The nominal charges in YMnCNO3 are Y +3, Mn +2, C +4, N -3 and O -2.

Charges and bonding of YMnCNO3 in polymorph S3
Structure: S3 (P2), 28 atoms
Spins: collinear, with opposed sublattices, the lowest order found in this cell; U − J: Mn 1.8 eV, as calculated in VASP for this composition, chosen within the range tried to match HSE06's moment
Method: Bader basins of the density in r²SCAN+U with rVV10, by critic2

Bader charges (e) and basin volumes (Å³), as each element's mean (± is the change with lighter settings and to HSE06, and at least 0.01)
Y: +2.23 ± 0.03, nominal charge +3, volume 12.7
Mn: +1.49 ± 0.01, nominal charge +2, volume 11.2, sites from +1.47 to +1.51
C: +2.09 ± 0.02, nominal charge +4, volume 4.5, sites from +1.80 to +2.35
N: -1.67 ± 0.01, nominal charge -3, volume 15.8
O: -1.38 ± 0.01, nominal charge -2, volume 14.1, sites from -1.47 to -1.33
Nominal charges are assumed with the formula, for every polymorph alike, and need not be this structure's oxidation states

Hirshfeld charges (e), as each element's mean
Y +0.54, Mn +0.39, C +0.21, N -0.24, O -0.30

Least density on the line between neighbours (e/Å³), as a mean, with their mean distance and the ELF there
C–N: 2.89 at 1.22 Å, ELF 0.82
C–O: 2.42 at 1.29 Å, ELF 0.78
Mn–N: 0.47 at 2.13 Å, ELF 0.20
Mn–O: 0.43 at 2.14 Å, ELF 0.16
Y–O: 0.42 at 2.29 Å, ELF 0.15
Y–N: 0.25 at 2.53 Å, ELF 0.11
Mn–Mn: 0.11 at 3.05 Å, ELF 0.12

Range of the smooth density's electrostatic energy at the nuclei, among each element's sites (eV; not core levels: no exchange, correlation or one-centre terms)
Y 0.07, Mn 0.44, C 1.50, N 0.27, O 1.90

Moments of 0.1 μB or more, in spheres (radii Mn 0.89 Å; the spin outside is missed, so projected moments can be larger)
Mn +4.02, -3.97, +3.97, -4.02

Wall time and hardware
r²SCAN+rVV10+U, self-consistent (for the charges), in VASP at 600 eV, 28 atoms of S3 (P2), 16 k-points, 132 bands: 1041 s on 16 CPU cores (Intel(R) Xeon(R) Processor @ 2.80GHz)
r²SCAN+rVV10+U, ELF of converged orbitals (for the charges), in VASP at 600 eV, 28 atoms of S3 (P2), 16 k-points, 132 bands: 15 s on 16 CPU cores (Intel(R) Xeon(R) Processor @ 2.80GHz)
r²SCAN+U, self-consistent (for the charges' error bars), in VASP at 500 eV, 28 atoms of S3 (P2), 4 k-points, 132 bands: 317 s on 16 CPU cores (Intel(R) Xeon(R) Processor @ 2.80GHz)
HSE06, self-consistent from converged r²SCAN+U orbitals (for the charges' error bars), in VASP at 500 eV, 28 atoms of S3 (P2), 4 k-points, 132 bands: 1834 s on 16 CPU cores (Intel(R) Xeon(R) Processor @ 2.80GHz)
Bader basins in critic2, 28 atoms of S3 (P2), grid 64×128×240: 6.6 s with 16 CPU threads (Intel(R) Xeon(R) Processor @ 2.80GHz)
Hirshfeld charges in critic2, 28 atoms of S3 (P2), grid 64×128×240: 17.7 s with 16 CPU threads (Intel(R) Xeon(R) Processor @ 2.80GHz)
